# A comparison of magnetic orders under pressure for CuCl2: Mn2Zn3Cu2Ni2Cl18

Its self-consistent runs. A gap that is reported also takes in k-points off these meshes
| Program | Functional | Cutoff (eV) | Cell | Å³/atom | k-points | Energy (eV) | Band edges on its mesh (eV) | Pressure (GPa) | Largest force (eV/Å) |
| --- | --- | --- | --- | --- | --- | --- | --- | --- | --- |
| Our DFT code | r2scan+rvv10 (spin) | 500 | Cu4Cl8 | 21.146 | 91 | −35192.75652 | 3.9995 5.1521 | −0.082 | 0.0013 |
| Our DFT code | r2scan+rvv10 (spin) | 500 | Cu4Cl8 | 21.359 | 91 | −35192.75514 | 3.8866 5.0456 | −0.253 | 0.0017 |
| Our DFT code | r2scan+rvv10 (spin) | 500 | Cu4Cl8 | 21.359 | 91 | −35192.74080 | 3.8620 5.0087 | −0.589 | 0.0020 |
| Our DFT code | r2scan+rvv10 (spin) | 500 | Cu4Cl8 | 21.359 | 91 | −35192.75504 | 3.8718 5.0406 | −0.217 | 0.0017 |
| Our DFT code | r2scan+rvv10 (spin) | 500 | Cu4Cl8 | 21.146 | 91 | −35192.75558 | 3.9989 5.1551 | −0.080 | 0.0026 |
| Our DFT code | r2scan+rvv10 (spin) | 500 | Cu4Cl8 | 21.146 | 91 | −35192.75370 | 3.9930 5.1543 | −0.076 | 0.0019 |
| Our DFT code | r2scan+rvv10 (spin) | 500 | Cu4Cl8 | 21.146 | 91 | −35192.75440 | 3.9990 5.1534 | −0.083 | 0.0018 |
| Our DFT code | r2scan+rvv10 (spin) | 500 | Cu4Cl8 | 20.728 | 91 | −35192.74964 | 4.2499 5.3784 | 0.304 | 0.0028 |
| Our DFT code | r2scan+rvv10 (spin) | 500 | Cu4Cl8 | 21.574 | 91 | −35192.75200 | 3.7565 4.9312 | −0.407 | 0.0016 |
| Our DFT code | r2scan+rvv10 (spin) | 500 | Cu4Cl8 | 20.728 | 91 | −35192.74958 | 4.2495 5.3787 | 0.306 | 0.0028 |
| Our DFT code | r2scan+rvv10 (spin) | 500 | Cu4Cl8 | 21.574 | 91 | −35192.75207 | 3.7569 4.9309 | −0.409 | 0.0016 |
| Our DFT code | r2scan+rvv10 (spin) | 500 | Cu4Cl8 | 21.146 | 91 | −35192.75652 | 3.9995 5.1522 | −0.082 | 0.0013 |
| Our DFT code | r2scan+rvv10 (spin) | 500 | Cu4Cl8 | 21.574 | 91 | −35192.75207 | 3.7569 4.9310 | −0.410 | 0.0016 |
| Our DFT code | r2scan+rvv10 (spin) | 500 | Cu4Cl8 | 20.728 | 91 | −35192.70517 | 4.4962 5.1718 | 0.488 | 0.0463 |
| Our DFT code | r2scan+rvv10 (spin) | 500 | Cu4Cl8 | 21.146 | 91 | −35192.71280 | 4.2587 4.9426 | 0.095 | 0.0488 |
| Our DFT code | r2scan+rvv10 (spin) | 500 | Cu4Cl8 | 21.574 | 91 | −35192.70893 | 4.0270 4.7192 | −0.237 | 0.0508 |
